# Tests for magnetic moments: GdHoScSnBr11

The nominal charges in GdHoScSnBr11 are Gd +3, Ho +3, Sc +3, Sn +2 and Br -1.

Our DFT code, spin-polarised r²SCAN+U with U in eV of Gd 3.78 (matched to HSE06), Ho 3.95 (matched to HSE06), polymorph S347, seeded moments: nominal charges (some lines and columns)
Crystal: 60 atoms, lattice volume = 1790.167 Å³
Starting moments: Σ|m| = 41.8 μB on 8 of 60 sites
SCF iter   1: dr2=7.48e3  M=2.814 μB ∫|m|=11.019 μB
SCF iter   2: dr2=8.34e3  M=17.173 μB ∫|m|=18.842 μB
SCF iter  15: F=-238418.014069 eV  dr2=4.30e0  M=44.000 μB ∫|m|=45.585 μB
SCF iter  29: F=-238420.730349 eV  dr2=7.12e-6  M=44.000 μB ∫|m|=45.484 μB
SCF converged after 29 iterations
Magnetization: 44.0000 μB (304.0000 up, 260.0000 down)
Absolute magnetization: 45.4438 μB (∫|ρ↑−ρ↓|, with the PAW one-centre terms)
E sigma→0 (E₀):  -238420.730349 eV

Our DFT code, spin-polarised r²SCAN+U with U in eV of Gd 3.78 (matched to HSE06), Ho 3.95 (matched to HSE06), polymorph S347, seeded moments: last state (some lines and columns)
Crystal: 60 atoms, lattice volume = 1790.167 Å³
Starting moments: Σ|m| = 43.57 μB on 8 of 60 sites
SCF iter   1: dr2=7.52e3  M=3.109 μB ∫|m|=11.513 μB
SCF iter   2: dr2=8.08e3  M=18.280 μB ∫|m|=20.153 μB
SCF iter  17: F=-238415.990770 eV  dr2=6.65e0  M=44.000 μB ∫|m|=45.440 μB
SCF iter  33: F=-238420.754010 eV  dr2=1.78e-6  M=44.000 μB ∫|m|=45.479 μB
SCF converged after 33 iterations
Magnetization: 44.0000 μB (304.0000 up, 260.0000 down)
Absolute magnetization: 45.4382 μB (∫|ρ↑−ρ↓|, with the PAW one-centre terms)
E sigma→0 (E₀):  -238420.754010 eV

Our DFT code, spin-polarised r²SCAN+U with U in eV of Gd 3.78 (matched to HSE06), Ho 3.91 (matched to HSE06), polymorph S373, seeded moments: free atoms (some lines and columns)
Crystal: 30 atoms, lattice volume = 927.293 Å³
Starting moments: Σ|m| = 22 μB on 4 of 30 sites
SCF iter   1: F=-115810.986416 eV  dr2=3.43e3  M=2.422 μB ∫|m|=6.094 μB
SCF iter   2: F=-112240.535407 eV  dr2=6.84e3  M=1.194 μB ∫|m|=2.409 μB
SCF iter  39: F=-119094.951143 eV  dr2=9.93e1  M=17.803 μB ∫|m|=18.232 μB
SCF iter  77: F=-119210.352467 eV  dr2=7.11e-7  M=22.000 μB ∫|m|=22.762 μB
SCF converged after 77 iterations
Magnetization: 22.0000 μB (152.0000 up, 130.0000 down)
Absolute magnetization: 22.7424 μB (∫|ρ↑−ρ↓|, with the PAW one-centre terms)
E sigma→0 (E₀):  -119210.352467 eV

Our DFT code, spin-polarised r²SCAN+U with U in eV of Gd 3.78 (matched to HSE06), Ho 3.91 (matched to HSE06), polymorph S373, seeded moments: nominal charges (some lines and columns)
Crystal: 30 atoms, lattice volume = 927.293 Å³
Starting moments: Σ|m| = 20.9 μB on 4 of 30 sites
SCF iter   1: dr2=3.41e3  M=2.354 μB ∫|m|=5.799 μB
SCF iter   2: dr2=6.43e3  M=2.368 μB ∫|m|=2.988 μB
SCF iter  18: F=-118699.787076 eV  dr2=4.60e2  M=28.212 μB ∫|m|=28.580 μB
SCF iter  35: F=-119210.359348 eV  dr2=5.57e-7  M=22.000 μB ∫|m|=22.751 μB
SCF converged after 35 iterations
Magnetization: 22.0000 μB (152.0000 up, 130.0000 down)
Absolute magnetization: 22.7319 μB (∫|ρ↑−ρ↓|, with the PAW one-centre terms)
E sigma→0 (E₀):  -119210.359348 eV

Our DFT code, spin-polarised r²SCAN+U with U in eV of Gd 3.78 (matched to HSE06), Ho 3.91 (matched to HSE06), polymorph S373, seeded moments: last state (some lines and columns)
Crystal: 30 atoms, lattice volume = 927.293 Å³
Starting moments: Σ|m| = 21.79 μB on 4 of 30 sites
SCF iter   1: dr2=3.42e3  M=2.408 μB ∫|m|=6.038 μB
SCF iter   2: dr2=6.80e3  M=1.267 μB ∫|m|=2.481 μB
SCF iter  12: F=-119210.043964 eV  dr2=3.61e-1  M=22.000 μB ∫|m|=22.742 μB
SCF iter  23: F=-119210.346887 eV  dr2=2.23e-6  M=22.000 μB ∫|m|=22.737 μB
SCF converged after 23 iterations
Magnetization: 22.0000 μB (152.0000 up, 130.0000 down)
Absolute magnetization: 22.7180 μB (∫|ρ↑−ρ↓|, with the PAW one-centre terms)
E sigma→0 (E₀):  -119210.346887 eV

Our DFT code, spin-polarised r²SCAN+U with U in eV of Gd 3.83 (matched to HSE06), Ho 3.96 (matched to HSE06), polymorph S374, seeded moments: nominal charges (some lines and columns)
Crystal: 30 atoms, lattice volume = 919.792 Å³
Starting moments: Σ|m| = 20.9 μB on 4 of 30 sites
SCF iter   1: dr2=3.40e3  M=2.321 μB ∫|m|=5.831 μB
SCF iter   2: dr2=8.18e3  M=-0.000 μB ∫|m|=1.138 μB
SCF iter  22: F=-119210.081114 eV  dr2=8.93e-3  M=22.000 μB ∫|m|=22.697 μB
SCF iter  42: F=-119210.327721 eV  dr2=2.25e-7  M=22.000 μB ∫|m|=22.760 μB
SCF converged after 42 iterations
Magnetization: 22.0000 μB (152.0000 up, 130.0000 down)
Absolute magnetization: 22.7411 μB (∫|ρ↑−ρ↓|, with the PAW one-centre terms)
E sigma→0 (E₀):  -119210.327721 eV

Our DFT code, spin-polarised r²SCAN+U with U in eV of Gd 3.83 (matched to HSE06), Ho 3.96 (matched to HSE06), polymorph S374, seeded moments: last state (some lines and columns)
Crystal: 30 atoms, lattice volume = 919.792 Å³
Starting moments: Σ|m| = 21.8 μB on 4 of 30 sites
SCF iter   1: dr2=3.41e3  M=2.376 μB ∫|m|=6.064 μB
SCF iter   2: dr2=8.20e3  M=-0.000 μB ∫|m|=1.189 μB
SCF iter  11: F=-119210.430783 eV  dr2=8.09e-2  M=22.000 μB ∫|m|=22.753 μB
SCF iter  20: F=-119210.470523 eV  dr2=3.44e-7  M=22.000 μB ∫|m|=22.751 μB
SCF converged after 20 iterations
Magnetization: 22.0000 μB (152.0000 up, 130.0000 down)
Absolute magnetization: 22.7302 μB (∫|ρ↑−ρ↓|, with the PAW one-centre terms)
E sigma→0 (E₀):  -119210.470523 eV

Our DFT code, spin-polarised r²SCAN+U with U in eV of Gd 3.81 (matched to HSE06), Ho 3.88 (matched to HSE06), polymorph S382, seeded moments: free atoms (some lines and columns)
Crystal: 15 atoms, lattice volume = 493.777 Å³
Starting moments: Σ|m| = 11 μB on 2 of 15 sites
SCF iter   1: F=-58610.493010 eV  dr2=9.75e2  M=1.042 μB ∫|m|=2.046 μB
SCF iter   2: F=-59076.849551 eV  dr2=4.98e2  M=2.983 μB ∫|m|=3.928 μB
SCF iter  33: F=-59605.386051 eV  dr2=2.92e-5  M=11.000 μB ∫|m|=11.352 μB
SCF iter  65: F=-59605.401853 eV  dr2=4.19e-7  M=11.000 μB ∫|m|=11.358 μB
SCF converged after 65 iterations
Magnetization: 11.0000 μB (76.0000 up, 65.0000 down)
Absolute magnetization: 11.3471 μB (∫|ρ↑−ρ↓|, with the PAW one-centre terms)
E sigma→0 (E₀):  -59605.401853 eV

Our DFT code, spin-polarised r²SCAN+U with U in eV of Gd 3.81 (matched to HSE06), Ho 3.88 (matched to HSE06), polymorph S382, seeded moments: nominal charges (some lines and columns)
Crystal: 15 atoms, lattice volume = 493.777 Å³
Starting moments: Σ|m| = 10.45 μB on 2 of 15 sites
SCF iter   1: dr2=9.74e2  M=0.996 μB ∫|m|=1.953 μB
SCF iter   2: dr2=2.50e3  M=1.000 μB ∫|m|=1.918 μB
SCF iter  28: F=-59603.659469 eV  dr2=9.98e-6  M=11.000 μB ∫|m|=11.280 μB
SCF iter  55: F=-59603.658951 eV  dr2=5.92e-7  M=11.000 μB ∫|m|=11.280 μB
SCF converged after 55 iterations
Magnetization: 11.0000 μB (76.0000 up, 65.0000 down)
Absolute magnetization: 11.2708 μB (∫|ρ↑−ρ↓|, with the PAW one-centre terms)
E sigma→0 (E₀):  -59603.658951 eV

Our DFT code, spin-polarised r²SCAN+U with U in eV of Gd 3.81 (matched to HSE06), Ho 3.88 (matched to HSE06), polymorph S382, seeded moments: last state (some lines and columns)
Crystal: 15 atoms, lattice volume = 493.777 Å³
Starting moments: Σ|m| = 10.9 μB on 2 of 15 sites
SCF iter   1: dr2=9.74e2  M=1.037 μB ∫|m|=2.029 μB
SCF iter   2: dr2=2.50e3  M=1.000 μB ∫|m|=1.967 μB
SCF iter  10: F=-59605.173751 eV  dr2=2.45e-1  M=11.000 μB ∫|m|=11.385 μB
SCF iter  19: F=-59605.387260 eV  dr2=1.59e-6  M=11.000 μB ∫|m|=11.368 μB
SCF converged after 19 iterations
Magnetization: 11.0000 μB (76.0000 up, 65.0000 down)
Absolute magnetization: 11.3573 μB (∫|ρ↑−ρ↓|, with the PAW one-centre terms)
E sigma→0 (E₀):  -59605.387260 eV

Our DFT code, spin-polarised r²SCAN+U with U in eV of Gd 3.79 (matched to HSE06), Ho 3.98 (matched to HSE06), polymorph S400 (state S417), seeded moments: nominal charges (some lines and columns)
Crystal: 60 atoms, lattice volume = 1886.708 Å³
Starting moments: Σ|m| = 41.8 μB on 8 of 60 sites
SCF iter   1: dr2=3.88e3  M=2.844 μB ∫|m|=7.854 μB
SCF iter   2: dr2=1.07e4  M=3.999 μB ∫|m|=5.700 μB
SCF iter  20: F=-238420.883493 eV  dr2=4.79e-2  M=44.000 μB ∫|m|=45.438 μB
SCF iter  38: F=-238420.923449 eV  dr2=2.25e-6  M=44.000 μB ∫|m|=45.437 μB
SCF converged after 38 iterations
Magnetization: 44.0000 μB (304.0000 up, 260.0000 down)
Absolute magnetization: 45.3986 μB (∫|ρ↑−ρ↓|, with the PAW one-centre terms)
E sigma→0 (E₀):  -238420.923449 eV

Our DFT code, spin-polarised r²SCAN+U with U in eV of Gd 3.79 (matched to HSE06), Ho 3.98 (matched to HSE06), polymorph S400 (state S417), seeded moments: last state (some lines and columns)
Crystal: 60 atoms, lattice volume = 1886.708 Å³
Starting moments: Σ|m| = 43.56 μB on 8 of 60 sites
SCF iter   1: dr2=3.88e3  M=2.954 μB ∫|m|=8.149 μB
SCF iter   2: dr2=9.86e3  M=4.000 μB ∫|m|=7.440 μB
SCF iter  10: F=-238420.423847 eV  dr2=7.30e-1  M=44.000 μB ∫|m|=45.452 μB
SCF iter  19: F=-238420.923658 eV  dr2=6.22e-6  M=44.000 μB ∫|m|=45.436 μB
SCF converged after 19 iterations
Magnetization: 44.0000 μB (304.0000 up, 260.0000 down)
Absolute magnetization: 45.3986 μB (∫|ρ↑−ρ↓|, with the PAW one-centre terms)
E sigma→0 (E₀):  -238420.923658 eV

Our DFT code, spin-polarised r²SCAN+U with U in eV of Gd 3.83 (matched to HSE06), Ho 3.95 (matched to HSE06), polymorph S474 (state S457), seeded moments: nominal charges (some lines and columns)
Crystal: 30 atoms, lattice volume = 943.755 Å³
Starting moments: Σ|m| = 20.9 μB on 4 of 30 sites
SCF iter   1: dr2=1.94e3  M=2.099 μB ∫|m|=3.931 μB
SCF iter   2: dr2=4.87e3  M=2.219 μB ∫|m|=4.025 μB
SCF iter  16: F=-119210.433799 eV  dr2=4.66e-4  M=22.000 μB ∫|m|=22.712 μB
SCF iter  31: F=-119210.436715 eV  dr2=4.47e-7  M=22.000 μB ∫|m|=22.716 μB
SCF converged after 31 iterations
Magnetization: 22.0000 μB (152.0000 up, 130.0000 down)
Absolute magnetization: 22.6965 μB (∫|ρ↑−ρ↓|, with the PAW one-centre terms)
E sigma→0 (E₀):  -119210.436715 eV

Our DFT code, spin-polarised r²SCAN+U with U in eV of Gd 3.83 (matched to HSE06), Ho 3.95 (matched to HSE06), polymorph S474 (state S457), seeded moments: last state (some lines and columns)
Crystal: 30 atoms, lattice volume = 943.755 Å³
Starting moments: Σ|m| = 21.78 μB on 4 of 30 sites
SCF iter   1: dr2=1.94e3  M=2.168 μB ∫|m|=4.095 μB
SCF iter   2: dr2=4.86e3  M=2.272 μB ∫|m|=4.144 μB
SCF iter  11: F=-119210.301772 eV  dr2=7.06e-1  M=22.000 μB ∫|m|=22.739 μB
SCF iter  20: F=-119210.637612 eV  dr2=1.62e-6  M=22.000 μB ∫|m|=22.729 μB
SCF converged after 20 iterations
Magnetization: 22.0000 μB (152.0000 up, 130.0000 down)
Absolute magnetization: 22.7081 μB (∫|ρ↑−ρ↓|, with the PAW one-centre terms)
E sigma→0 (E₀):  -119210.637612 eV
